# Phonons of Ti2Zn in DFT: BaTi12Zn4

Calculated with VASP (r²SCAN+rVV10) and phonopy.

## The displacements

| Run | Atom | Displacement (Å) | Energy above the undisplaced cell (meV) | Restoring force over displacement (eV/Å²) | Electronic steps |
| --- | --- | --- | --- | --- | --- |
| 1 | Ti 1 | −0.0147 −0.0088 −0.0103 | 1.85 | 8.420 | 31 |
| 2 | Zn 35 | −0.0147 −0.0088 −0.0103 | 1.04 | 5.600 | 30 |
| 3 | Ti 1 | 0.0147 0.0088 0.0103 | 1.47 | 8.645 | 31 |
| 4 | Zn 35 | 0.0147 0.0088 0.0103 | 1.04 | 5.602 | 31 |

## The run that the report quotes

```
DAV:  25    -0.660559131660E+03   -0.89993E-05   -0.84172E-05 14040   0.773E-03    0.525E-04
DAV:  26    -0.660559138076E+03   -0.64152E-05   -0.60027E-05 13808   0.626E-03    0.500E-04
DAV:  27    -0.660559142454E+03   -0.43780E-05   -0.42745E-05 13664   0.604E-03    0.542E-04
DAV:  28    -0.660559145243E+03   -0.27895E-05   -0.30559E-05 13552   0.515E-03    0.815E-04
DAV:  29    -0.660559147509E+03   -0.22658E-05   -0.21841E-05 13544   0.506E-03    0.729E-04
DAV:  30    -0.660559148970E+03   -0.14607E-05   -0.15704E-05 13528   0.404E-03    0.868E-04
DAV:  31    -0.660559150097E+03   -0.11274E-05   -0.11253E-05 13520   0.420E-03
   1 F= -.66055915E+03 E0= -.66044865E+03  d E =-.220991E+00
```

```
  FREE ENERGIE OF THE ION-ELECTRON SYSTEM (eV)
  ---------------------------------------------------
  free  energy   TOTEN  =      -660.55915010 eV

  energy  without entropy=     -660.33815911  energy(sigma->0) =     -660.44865460
 POSITION                                       TOTAL-FORCE (eV/Angst)
 -----------------------------------------------------------------------------------
     -7.52163     -4.51298      1.73005        -0.125485     -0.072505     -0.066877
     -3.01454      0.00000      6.98407         0.014585      0.000793      0.026762
     -1.50727     -7.53634      1.71977         0.000457      0.000397      0.027523
     -4.52181     -7.53634      1.71977        -0.005602      0.002240      0.028407
     -0.00000     -3.01454      6.98407        -0.004967      0.011827      0.027689
     -3.01454     -3.01454      6.98407        -0.009751     -0.006620      0.029922
     -7.53635     -1.50727      1.71977        -0.004589      0.009023      0.030018
     -3.01454      3.01454      6.98407        -0.006403      0.003972      0.028021
     -1.50727     -4.52181      1.71977        -0.000466      0.000890      0.028748
     -4.52181     -4.52181      1.71977         0.012549      0.000646      0.031422
     -7.53635      1.50727      1.71977        -0.002312      0.003268      0.029179
     -6.02908     -6.02907     -3.54453        -0.003126      0.002607      0.028014
     -1.50727     -1.50727      1.71977        -0.001802      0.001735      0.026308
     -4.52181     -1.50727      1.71977        -0.008450     -0.005669      0.027104
     -6.02908     -3.01454     -3.54453        -0.003009      0.000465      0.028970
     -1.50727      1.50727      1.71977        -0.001498      0.001304      0.027064
     -4.52181      1.50727      1.71977        -0.002257      0.004198      0.027793
     -1.50727      1.50727      8.80884         0.000857      0.009579     -0.019050
      0.00000     -6.02908      3.54453         0.004300     -0.001109     -0.027764
     -3.01454     -6.02908      3.54453         0.004229     -0.001022     -0.027890
     -6.02907     -6.02908      3.54453         0.020123     -0.010532     -0.008393
     -1.50727     -1.50727      8.80884         0.009959      0.003249     -0.036566
     -4.52181     -1.50727     -1.71977         0.003146     -0.002535     -0.029963
     -4.52181     -7.53635     -1.71977         0.001544      0.000331     -0.028689
      0.00000     -3.01454      3.54453         0.004765     -0.001950     -0.029471
     -3.01454     -3.01454      3.54453         0.004468     -0.002003     -0.027541
     -6.02907     -3.01454      3.54453         0.031194      0.023364      0.009504
     -4.52181     -4.52181     -1.71977         0.005648      0.000313     -0.026127
      0.00000     -0.00000      3.54453         0.006319      0.000674     -0.023711
     -3.01454     -0.00000      3.54453         0.002719      0.000053     -0.030533
     -6.02907     -0.00000      3.54453         0.002636     -0.000520     -0.027633
     -7.53634     -1.50727     -1.71977         0.004864      0.000765     -0.027040
     -3.01454      3.01454      3.54453         0.002093     -0.001013     -0.028811
     -6.02907      3.01454      3.54453         0.002865     -0.000583     -0.027583
      0.00000      0.00000      0.00000         0.001803      0.001003     -0.004794
     -3.01454     -0.00000      0.00000         0.001980      0.001970      0.000123
     -6.02908     -0.00000      0.00000        -0.000744     -0.000220     -0.000261
     -9.04361     -0.00000      0.00000        -0.000046     -0.001063     -0.000182
     -4.52181      4.52181      5.26430        -0.002156      0.001649      0.000170
     -3.01454     -3.01454      0.00000         0.000909     -0.000009     -0.001567
     -3.01454     -9.04361      0.00000         0.001364     -0.000605      0.001042
      1.50727     -4.52181      5.26430        -0.001096     -0.000966      0.000557
     -1.50727     -4.52181      5.26430         0.000880      0.001234      0.000548
     -4.52181     -4.52181      5.26430        -0.000378     -0.001688      0.001014
     -3.01454     -6.02908     -0.00000        -0.000564      0.000668     -0.000657
     -6.02908     -6.02908      0.00000        -0.007397      0.004022      0.003019
     -1.50727     -1.50727      5.26430         0.022818      0.025370      0.029531
     -4.52181     -1.50727      5.26430         0.000699      0.000971      0.001866
     -6.02908     -3.01454      0.00000         0.007384      0.004864     -0.013732
     -1.50727      1.50727      5.26430         0.014023     -0.011855      0.013772
     -4.52181      1.50727      5.26430         0.000917     -0.000978      0.000747
 -----------------------------------------------------------------------------------
    total drift:                                0.000382     -0.000265     -0.000222
```

## Frequencies at the wave vectors that the supercell holds, in THz

(−0.235, −0.059, −0.353): 1.75 2.00 4.12 4.58 6.17 6.94 6.97 7.74 8.43

(0.118, −0.471, 0.176): 2.61 2.93 4.25 5.39 5.42 6.04 6.23 8.38 8.41

(−0.176, −0.294, 0.235): 2.85 3.69 4.10 4.57 5.36 6.64 7.42 8.38 8.57

(−0.412, −0.353, −0.118): 3.48 3.91 4.40 6.17 6.61 7.10 7.59 7.87 8.45
